# Thermal expansion and heat capacity: Al3Co2Cu9B2P2Cl36, polymorph S844

The nominal charges in Al3Co2Cu9B2P2Cl36 are Al +3, Co +3, Cu +1, B +3, P +3 and Cl -1.

Thermal expansion and heat capacity of polymorph S844, from harmonic phonons in the learned potential
| T (K) | Heat capacity at a fixed cell (J/(K mol of atoms)) | Vibrational entropy (J/(K mol of atoms)) |
| --- | --- | --- |
| 50 | 9.95 | 8.39 |
| 100 | 15.29 | 17.12 |
| 150 | 18.31 | 23.94 |
| 200 | 20.16 | 29.48 |
| 250 | 21.36 | 34.12 |
| 300 | 22.18 | 38.09 |
| 350 | 22.76 | 41.56 |
| 400 | 23.17 | 44.62 |
| 450 | 23.49 | 47.37 |
| 500 | 23.72 | 49.86 |
| 600 | 24.06 | 54.22 |
| 700 | 24.27 | 57.94 |
| 800 | 24.41 | 61.19 |
| 900 | 24.52 | 64.07 |
| 1000 | 24.59 | 66.66 |

Limits and warnings
Polymorph S844's thermal expansion couldn't be calculated. To first order, warming to 300 K would strain it by 1.4% in the mean and 4.3% along one direction, and that theory is used only up to 1.7% and 3%. On the 6×6×6 mesh that gives the expansion, which can miss softer modes between its points, its lowest interpolated branch reaches 0.20i THz, and so soft a branch can make the strains from warming far too large.
With the force constants interpolated between the supercell's own wave vectors, S844 has imaginary modes down to 0.24i THz, which are left out of any sum that meets them. At q = (1/6, 0, 1/3) in the conventional cell's reciprocal axes, interpolation gives 0.24i THz, and a supercell that holds that wave vector gives 0.27 THz. So that mode is an artefact of the interpolation.
The potential has no spins, so magnetic order, its heat capacity and its coupling to the lattice are left out.
In S844 56% of the rms force at 300 K isn't harmonic, so its values at that temperature and above are rough.
No separate long-range electric term is added to the phonons, so the splitting of longitudinal from transverse optical modes is missing at Γ and rough near it.
Values above room temperature assume that the phase survives.

Wall time and hardware
The relaxation and the phonons at rest, under strain and at each volume, with their tests, in the learned potential, for S844 (54 atoms in the cell): 65 s on one H100 and 20 CPU cores, both shared with up to five other calculations.
